# The study of a defect in HSE06 for S3: RbMgAuBr4

Its self-consistent runs, the preliminary ones and those for corrections included. Energies and band edges depend on the cutoff and k-points, and different programs and functionals share no zero. A gap that is reported also takes in k-points off these meshes
| Program | Functional | Cutoff (eV) | Cell | Å³/atom | k-points | Energy (eV) | Band edges on its mesh (eV) | Pressure (GPa) | Largest force (eV/Å) |
| --- | --- | --- | --- | --- | --- | --- | --- | --- | --- |
| Our DFT code | r2scan+rvv10 | 500 | Rb4Mg4Au4Br16 | 29.873 | 10 | −118152.24306 | 4.1128 6.5962 | −0.005 | 0.0335 |
| Our DFT code | r2scan+rvv10 | 500 | Rb4Mg4Au4Br16 | 29.806 | 10 | −118152.24519 | 4.1522 6.6188 | 0.004 | 0.0089 |
| Our DFT code | r2scan+rvv10 | 500 | Rb4Mg4Au4Br16 | 29.806 | 31 | −118152.24527 | 4.1635 6.6188 | 0.004 | 0.0089 |
| Our DFT code | r2scan (the frozen core as stored) | 500 | Rb4Mg4Au4Br16 | 29.806 | 10 | −118194.71646 | 4.1679 6.6614 | 0.768 | 0.0246 |
| Our DFT code | r2scan (the frozen core as stored) | 500 | Rb4Mg4Au4Br16 | 29.806 | 31 | −118194.71653 | 4.1787 6.6614 | 0.768 | 0.0246 |
| Our DFT code | r2scan (the frozen core as stored) | 500 | Rb4Mg4Au4Br16 | 29.806 | 31 | −118194.71653 | 4.1787 6.6614 |  |  |
| Our DFT code | hse06 (the frozen core as stored) | 500 | Rb4Mg4Au4Br16 | 29.806 | 6 | −117980.00096 | 3.7294 6.9321 |  |  |
| Our DFT code | r2scan (the frozen core as stored) | 500 | Rb4Mg4Au4Br16 | 29.806 | 16 | −118194.71654 | 4.1787 6.6614 | 0.768 | 0.0246 |
| VASP | r2scan | 330 | Rb4Mg4Au4Br16 | 29.806 | 16 | −523.99346 |  | 0.686 | 0.0903 |
| VASP | r2scan+rvv10 | 330 | Rb4Mg4Au4Br16 | 29.806 | 16 | −518.10305 |  | 0.029 | 0.0681 |
| Our DFT code | r2scan | 500 | Rb4Mg4Au4Br16 | 29.806 | 10 | −118194.71565 | 4.1717 6.6697 | 0.788 | 0.0224 |
| Our DFT code | r2scan | 500 | Rb4Mg4Au4Br16 | 29.806 | 31 | −118194.71571 | 4.1824 6.6697 | 0.788 | 0.0224 |
| Our DFT code | r2scan | 500 | Rb4Mg4Au4Br16 | 29.806 | 10 | −118194.71565 | 4.1717 6.6697 |  |  |
| Our DFT code | r2scan | 500 | Rb4Mg4Au4Br16 | 29.806 | 13 | −118194.71567 | 4.1978 6.6697 |  |  |

Its other runs
| Program | Run | Functional | Cutoff or basis | Atoms | k-mesh | Charge | Energy (eV) | Levels round the gap (eV) |
| --- | --- | --- | --- | --- | --- | --- | --- | --- |
| VASP | supercell | pbesol | 300 eV | 56 | one point |  | −176.01108 | 0.432 0.572 2.940 3.276 |
| VASP | supercell | pbesol | 300 eV | 56 | one point | -1 | −174.23262 | 0.321 0.466 2.851 3.185 |
| VASP | supercell | pbesol | 300 eV | 56 | one point | -1 | −174.45490 | 0.360 0.499 2.854 3.199 |
| VASP | supercell | pbesol | 300 eV | 56 | one point | -1 | −174.42327 | 0.348 0.504 2.839 3.174 |
| VASP | supercell | pbesol | 300 eV | 56 | one point | +1 | −175.37767 | −0.190 0.367 0.545 2.758 |
| VASP | supercell | pbesol | 300 eV | 56 | one point | +1 | −175.37708 | −0.184 0.369 0.544 2.756 |
| VASP | supercell | pbesol | 300 eV | 56 | one point | +1 | −175.37406 | −0.189 0.357 0.530 2.760 |
| VASP | supercell | pbesol | 300 eV | 56 | one point |  | −174.90454 | 0.139 0.283 2.766 3.109; −0.213 0.253 0.399 2.791 |
| VASP | supercell | pbesol | 300 eV | 56 | one point |  | −174.90439 | 0.163 0.307 2.767 3.108; −0.210 0.277 0.422 2.792 |
| VASP | supercell | r2scan+rvv10 | 330 eV | 56 | one point |  | −1036.21681 | 0.204 0.347 3.034 3.377 |
| VASP | supercell | r2scan+rvv10 | 330 eV | 56 | one point | -1 | −1032.71345 | 0.122 0.268 2.942 3.295 |
| VASP | supercell distorted for a carrier | pbesol | 300 eV | 56 | one point | -1 | −173.95938 | 0.410 1.240 2.908 3.235 |
| VASP | supercell distorted for a carrier | pbesol | 300 eV | 56 | one point | -1 | −174.23552 | 0.388 0.919 2.910 3.233 |
| VASP | supercell distorted for a carrier | pbesol | 300 eV | 56 | one point | -1 | −174.23328 | 0.391 0.916 2.911 3.234 |
| VASP | supercell distorted for a carrier | pbesol | 300 eV | 56 | one point | -1 | −174.25924 | 0.391 0.892 2.914 3.240 |
| VASP | supercell distorted for a carrier | pbesol | 300 eV | 56 | one point | -1 | −173.46471 | 0.469 1.127 2.788 3.138 |
| VASP | supercell distorted for a carrier | r2scan+rvv10 | 330 eV | 56 | one point | -1 | −1032.13496 | 0.179 1.045 3.014 3.351 |
| VASP | supercell distorted for a carrier | r2scan+rvv10 | 330 eV | 56 | one point | -1 | −1032.46870 | 0.152 0.736 3.009 3.357 |
| VASP | supercell | pbesol | 300 eV | 56 | one point | -1 | −174.45705 | 0.364 0.501 2.854 3.196 |
| VASP | supercell | pbesol | 300 eV | 56 | one point | -1 | −174.45722 | 0.357 0.497 2.850 3.194 |
| VASP | supercell | hse06 | 330 eV | 56 | one point | -1 | −190.71321 | −0.369 −0.197 3.308 3.713 |
| VASP | supercell | hse06 | 330 eV | 56 | one point |  | −192.05517 | −0.290 −0.120 3.402 3.796 |
| VASP | supercell | hse06 | 330 eV | 56 | one point |  | −190.68753 | −0.764 −0.264 3.172 3.535; −0.927 −0.255 0.217 3.258 |
